# The filling of voids for S69: Be2VBr8

Its self-consistent runs, the preliminary ones and those for corrections included. Energies and band edges depend on the cutoff and k-points, and different programs and functionals share no zero
| Program | Functional | Cutoff (eV) | Cell | Å³/atom | k-points | Energy (eV) | Pressure (GPa) | Largest force (eV/Å) |
| --- | --- | --- | --- | --- | --- | --- | --- | --- |
| VASP | r2scan+rvv10 (spin) | 500 | Be2V1Br8Li1 | 28.311 | 9 | −147.14049 |  | 0.1050 |
| VASP | r2scan+rvv10 (spin) | 600 | Be2V1Br8Li1 | 28.487 | 9 | −147.17766 | 0.002 | 0.0040 |
| VASP | r2scan+rvv10 | 500 | Be2V1Br8Li1 | 28.487 | 6 | −145.63719 |  | 0.2148 |
| VASP | r2scan+rvv10 (spin) | 500 | Be2V1Br8Li1 | 28.487 | 6 | −147.15327 |  | 0.0145 |
| VASP | r2scan+rvv10 (spin) | 500 | Be4V2Br16Li2 | 28.487 | 7 | −294.30847 |  | 0.0207 |
| VASP | r2scan+rvv10 (spin) | 500 | Be2V1Br8Li1 | 28.487 | 11 | −147.15345 |  | 0.0145 |
| VASP | r2scan+rvv10 (spin) | 500 | Be4V2Br16Li2 | 28.487 | 4 | −294.30758 |  | 0.0210 |
| VASP | r2scan+rvv10 (spin) | 500 | Be4V2Br16Li2 | 28.487 | 4 | −294.30733 |  | 0.0147 |
| VASP | r2scan+rvv10 (spin) | 500 | Be2V1Br8Li1 | 28.487 | 8 | −147.15335 |  | 0.0051 |
| VASP | r2scan+rvv10 (spin) | 500 | Be4V2Br16Li2 | 28.487 | 4 | −294.31094 |  | 0.0126 |
| VASP | r2scan+rvv10 (spin) | 500 | Be2V1Br8Li1 | 28.487 | 8 | −147.15323 |  | 0.0146 |
| VASP | r2scan+rvv10 (spin) | 600 | Be2V1Br8Li1 | 28.473 | 21 | −147.17764 | −0.000 | 0.0038 |
| VASP | r2scan+rvv10 (spin) | 600 | Be2V1Br8Li1 | 28.458 | 33 | −147.17770 | 0.002 | 0.0035 |
| VASP | r2scan+rvv10 (spin) | 600 | Be4V2Br16Li2 | 28.459 | 18 | −294.35522 | 0.004 | 0.0027 |
| VASP | r2scan+rvv10 (spin) | 600 | Be4V2Br16Li2 | 28.461 | 26 | −294.35523 | 0.003 | 0.0107 |
| VASP | r2scan+rvv10 (spin) | 600 | Be4V2Br16Li2 | 28.476 | 12 | −294.35522 | 0.001 | 0.0019 |
| VASP | r2scan+rvv10 (spin) | 600 | Be4V2Br16Li2 | 28.487 | 12 | −294.35520 | 0.012 | 0.0027 |
| VASP | r2scan+rvv10 (spin) | 500 | Be2Br4 | 28.500 | 11 | −67.76746 |  | 0.0658 |
| VASP | r2scan+rvv10 | 600 | Be2Br4 | 26.728 | 6 | −67.77879 | −0.026 | 0.0016 |
| VASP | r2scan+rvv10 | 600 | Be2Br4 | 26.728 | 30 | −67.79640 | −0.082 | 0.0155 |
| VASP | r2scan+rvv10 (spin) | 500 | V2Br6 | 29.752 | 5 | −119.15554 |  | 0.1974 |
| VASP | r2scan+rvv10 (spin) | 600 | V2Br6 | 27.795 | 5 | −119.16826 | −0.021 | 0.0040 |
| VASP | r2scan+rvv10 (spin) | 600 | V2Br6 | 27.795 | 24 | −119.03781 | −0.106 | 0.2297 |
| VASP | r2scan+rvv10 | 500 | V2Br6 | 27.795 | 14 | −116.55772 |  | 0.1797 |
| VASP | r2scan+rvv10 (spin) | 500 | V2Br6 | 27.795 | 14 | −119.00488 |  | 0.2319 |
| VASP | r2scan+rvv10 (spin) | 500 | V2Br6 | 27.795 | 14 | −118.85414 |  | 0.1923 |
| VASP | r2scan+rvv10 (spin) | 500 | V4Br12 | 27.795 | 8 | −237.96611 |  | 0.2260 |
| VASP | r2scan+rvv10 (spin) | 500 | V4Br12 | 27.795 | 8 | −237.71246 |  | 0.1921 |
| VASP | r2scan+rvv10 (spin) | 500 | V4Br12 | 27.795 | 20 | −238.54354 |  | 0.3694 |
| VASP | r2scan+rvv10 (spin) | 500 | V4Br12 | 27.795 | 20 | −238.08506 |  | 0.2170 |
| VASP | r2scan+rvv10 (spin) | 600 | V4Br12 | 27.405 | 10 | −238.75613 | −0.022 | 0.0035 |
| VASP | r2scan+rvv10 (spin) | 600 | V4Br12 | 27.405 | 26 | −238.75949 | 0.015 | 0.0049 |
| VASP | r2scan+rvv10 (spin) | 500 | Li8Be4Br16 | 23.088 | 5 | −300.65346 |  | 0.0584 |
| VASP | r2scan+rvv10 | 600 | Li8Be4Br16 | 22.586 | 4 | −300.67233 | −0.008 | 0.0098 |
| VASP | r2scan+rvv10 | 600 | Li8Be4Br16 | 22.586 | 12 | −300.72997 | −0.045 | 0.0093 |
| VASP | r2scan+rvv10 (spin) | 600 | Be2V1Br8Li1 | 28.458 | 33 | −147.17770 | 0.020 | 0.0036 |
